# A pull to the peak of the stress for S1: Nb5Ag3Cl28

Its self-consistent runs, the preliminary ones and those for corrections included. Energies and band edges depend on the cutoff and k-points, and different programs and functionals share no zero. A gap that is reported also takes in k-points off these meshes
| Program | Functional | Cutoff (eV) | Cell | Å³/atom | k-points | Energy (eV) | Band edges on its mesh (eV) | Pressure (GPa) | Largest force (eV/Å) |
| --- | --- | --- | --- | --- | --- | --- | --- | --- | --- |
| Our DFT code | r2scan+rvv10 | 500 | Ag3Nb5Cl28 | 25.455 | 7 | −75986.78264 | 3.2548 4.8846 | 0.000 | 0.0016 |
| Our DFT code | r2scan+rvv10 | 500 | Ag3Nb5Cl28 | 25.455 | 26 | −75986.78270 | 3.2458 4.8730 | 0.001 | 0.0017 |
| Our DFT code | r2scan+rvv10 | 500 | Ag3Nb5Cl28 | 25.566 | 10 | −75986.77690 | 3.2205 4.8180 | −0.070 | 0.0010 |
| Our DFT code | r2scan+rvv10 | 500 | Ag3Nb5Cl28 | 25.822 | 10 | −75986.77089 | 3.1082 4.7177 | −0.198 | 0.0004 |
| Our DFT code | r2scan+rvv10 | 500 | Ag3Nb5Cl28 | 25.822 | 10 | −75986.76999 | 3.1108 4.7129 | −0.204 | 0.0004 |
| Our DFT code | r2scan+rvv10 | 500 | Ag3Nb5Cl28 | 25.564 | 10 | −75986.77463 | 3.2201 4.8177 | −0.066 | 0.0015 |
| Our DFT code | r2scan+rvv10 | 500 | Ag3Nb5Cl28 | 25.564 | 10 | −75986.77510 | 3.2109 4.8220 | −0.066 | 0.0007 |
| Our DFT code | r2scan+rvv10 | 500 | Ag3Nb5Cl28 | 25.564 | 10 | −75986.77261 | 3.2184 4.8174 | −0.076 | 0.0014 |
| Our DFT code | r2scan+rvv10 | 500 | Ag3Nb5Cl28 | 25.551 | 10 | −75986.77749 | 3.2253 4.8255 | −0.059 | 0.0005 |
| Our DFT code | r2scan+rvv10 | 500 | Ag3Nb5Cl28 | 25.819 | 10 | −75986.70956 | 3.1335 4.6991 | −0.176 | 0.0017 |
| Our DFT code | r2scan+rvv10 | 500 | Ag3Nb5Cl28 | 25.859 | 10 | −75986.71020 | 3.1163 4.6838 | −0.197 | 0.0012 |
| Our DFT code | r2scan+rvv10 | 500 | Ag3Nb5Cl28 | 25.855 | 10 | −75986.71024 | 3.1172 4.6865 | −0.195 | 0.0019 |
| Our DFT code | r2scan+rvv10 | 500 | Ag3Nb5Cl28 | 26.221 | 10 | −75986.55514 | 2.9074 4.5505 | −0.273 | 0.0018 |
| Our DFT code | r2scan+rvv10 | 500 | Ag3Nb5Cl28 | 26.161 | 10 | −75986.56524 | 2.8809 4.5832 | −0.237 | 0.0005 |
| Our DFT code | r2scan+rvv10 | 500 | Ag3Nb5Cl28 | 26.093 | 10 | −75986.56658 | 2.8751 4.6133 | −0.198 | 0.0017 |
| Our DFT code | r2scan+rvv10 | 500 | Ag3Nb5Cl28 | 26.095 | 10 | −75986.56655 | 2.8759 4.6128 | −0.200 | 0.0015 |
| Our DFT code | r2scan+rvv10 | 500 | Ag3Nb5Cl28 | 26.251 | 10 | −75986.47887 | 2.7885 4.5567 | −0.151 | 0.0006 |
| Our DFT code | r2scan+rvv10 | 500 | Ag3Nb5Cl28 | 26.045 | 10 | −75986.49356 | 2.8831 4.6202 | −0.050 | 0.0017 |
| Our DFT code | r2scan+rvv10 | 500 | Ag3Nb5Cl28 | 25.972 | 10 | −75986.49448 | 2.9174 4.6423 | −0.014 | 0.0010 |
| Our DFT code | r2scan+rvv10 | 500 | Ag3Nb5Cl28 | 25.980 | 10 | −75986.49450 | 2.9143 4.6402 | −0.018 | 0.0008 |
| Our DFT code | r2scan+rvv10 | 500 | Ag3Nb5Cl28 | 25.985 | 10 | −75986.63799 | 3.0312 4.6442 | −0.209 | 0.0007 |
| Our DFT code | r2scan+rvv10 | 500 | Ag3Nb5Cl28 | 26.016 | 10 | −75986.63835 | 3.0267 4.6282 | −0.227 | 0.0004 |
| Our DFT code | r2scan+rvv10 | 500 | Ag3Nb5Cl28 | 26.184 | 10 | −75986.51247 | 2.7839 4.5822 | −0.175 | 0.0008 |
| Our DFT code | r2scan+rvv10 | 500 | Ag3Nb5Cl28 | 26.096 | 10 | −75986.51566 | 2.8283 4.6191 | −0.123 | 0.0007 |
| Our DFT code | r2scan+rvv10 | 500 | Ag3Nb5Cl28 | 26.091 | 10 | −75986.51588 | 2.8336 4.6211 | −0.121 | 0.0018 |
| Our DFT code | r2scan+rvv10 | 500 | Ag3Nb5Cl28 | 25.937 | 10 | −75986.67563 | 3.0772 4.6543 | −0.215 | 0.0007 |
| Our DFT code | r2scan+rvv10 | 500 | Ag3Nb5Cl28 | 25.943 | 10 | −75986.67568 | 3.0762 4.6514 | −0.218 | 0.0003 |
| Our DFT code | r2scan+rvv10 | 500 | Ag3Nb5Cl28 | 26.059 | 10 | −75986.60097 | 2.9625 4.6211 | −0.215 | 0.0013 |
| Our DFT code | r2scan+rvv10 | 500 | Ag3Nb5Cl28 | 26.072 | 10 | −75986.60099 | 2.9619 4.6147 | −0.223 | 0.0016 |
